# Phonons of SnF4 in DFT: MnSnOF6

Calculated with VASP (r²SCAN+rVV10) and phonopy.

## The displacements

| Run | Atom | Displacement (Å) | Energy above the undisplaced cell (meV) | Restoring force over displacement (eV/Å²) | Electronic steps |
| --- | --- | --- | --- | --- | --- |
| 1 | Sn 1 | 0.0145 −0.0000 0.0137 | 6.77 | 36.532 | 14 |
| 2 | F 17 | 0.0145 −0.0000 0.0137 | 2.31 | 13.860 | 9 |
| 3 | F 33 | 0.0085 −0.0085 −0.0160 | 0.22 | 5.885 | 11 |
| 4 | F 17 | −0.0145 0.0000 −0.0137 | 2.04 | 13.127 | 11 |
| 5 | Sn 1 | −0.0145 0.0000 −0.0137 | 6.76 | 36.513 | 11 |
| 6 | F 33 | −0.0085 0.0085 0.0160 | 0.22 | 5.882 | 11 |

## The run that the report quotes

```
DAV:   8    -0.781255429090E+03    0.43646E-04   -0.15772E-04  1584   0.166E-01    0.125E-01
DAV:   9    -0.781255495842E+03   -0.66752E-04   -0.16375E-04  1376   0.188E-01    0.142E-01
DAV:  10    -0.781255484974E+03    0.10868E-04   -0.38541E-05   928   0.638E-02    0.104E-01
DAV:  11    -0.781255478798E+03    0.61761E-05   -0.18133E-05   864   0.286E-02    0.891E-02
DAV:  12    -0.781255459001E+03    0.19797E-04   -0.19570E-05   888   0.608E-02    0.482E-02
DAV:  13    -0.781255448873E+03    0.10129E-04   -0.18696E-05   904   0.381E-02    0.175E-02
DAV:  14    -0.781255446727E+03    0.21458E-05   -0.38163E-06   584   0.175E-02
   1 F= -.78125545E+03 E0= -.78125545E+03  d E =-.101356E-23
```

```
  FREE ENERGIE OF THE ION-ELECTRON SYSTEM (eV)
  ---------------------------------------------------
  free  energy   TOTEN  =      -781.25544673 eV

  energy  without entropy=     -781.25544673  energy(sigma->0) =     -781.25544673
 POSITION                                       TOTAL-FORCE (eV/Angst)
 -----------------------------------------------------------------------------------
      8.13321     -0.00000      5.80959         0.015526     -0.000000      0.308321
     12.19981      0.00000     -1.88935        -0.009557      0.000000     -0.012636
      8.13321      0.00000     -1.88935        -0.001236      0.000000     -0.007489
      4.06661      0.00000     -1.88935        -0.006402     -0.000000      0.005338
      8.13321     -4.06660     -1.88935         0.000873      0.001608     -0.003596
      4.06661     -4.06660     -1.88935        -0.001211      0.002915     -0.004212
      8.13321     -4.06660     -9.58830         0.000873     -0.001608     -0.003596
     12.19981     -4.06660     -1.88935        -0.001211     -0.002915     -0.004212
     10.16651     -2.03330      1.96012        -0.000041     -0.001667     -0.004572
      6.09991     -2.03330      1.96012        -0.001922     -0.000203     -0.007959
     10.16651     -2.03330     -5.73882        -0.005217      0.009063     -0.017258
      6.09991     -2.03330     -5.73882         0.004980      0.001217      0.000289
     10.16651     -6.09991     -5.73882        -0.000041      0.001667     -0.004572
      6.09991     -6.09991     -5.73882        -0.001922      0.000203     -0.007959
      2.03330     -6.09991     -5.73882        -0.005217     -0.009063     -0.017258
     14.23312     -6.09991     -5.73882         0.004980     -0.001217      0.000289
     14.23311      0.00000     -0.00000         0.099397     -0.000000      0.011618
     10.16651     -0.00000     -0.00000        -0.008794     -0.000000     -0.000456
      6.09991      0.00000      0.00000        -0.008851     -0.000000     -0.000447
      2.03330      0.00000      0.00000         0.116646     -0.000000      0.009909
      6.09991     -4.06660      0.00000         0.000022      0.002095      0.000843
     10.16651     -4.06660     -7.69894         0.000136      0.002072      0.000851
      6.09991     -4.06660     -7.69894         0.000022     -0.002095      0.000843
     10.16651     -4.06660      0.00000         0.000136     -0.002072      0.000851
      8.13321     -2.03330      3.84947         0.004719     -0.003524     -0.003668
     12.19981     -2.03330     -3.84947        -0.012272      0.000003     -0.003719
      8.13321     -2.03330     -3.84947         0.004865      0.003541     -0.003674
      4.06660     -2.03330     -3.84947         0.001615      0.000020      0.001332
      8.13321     -6.09991     -3.84947         0.004719      0.003524     -0.003668
      4.06660     -6.09991     -3.84947        -0.012272     -0.000003     -0.003719
      8.13321     -6.09991    -11.54841         0.004865     -0.003541     -0.003674
     12.19981     -6.09991     -3.84947         0.001615     -0.000020      0.001332
      8.13321     -6.09991     -0.00000         0.009853     -0.000867      0.010786
     12.19981     -6.09991     -7.69894        -0.004807      0.013751      0.000851
      8.13321     -6.09991     -7.69894        -0.000700      0.000004     -0.000441
      4.06660     -6.09991     -7.69894        -0.004818     -0.013747      0.000865
      8.13321     -2.03330      0.00000        -0.000700     -0.000004     -0.000441
      4.06660     -2.03330      0.00000        -0.004818      0.013747      0.000865
      8.13321     -2.03330     -7.69894         0.009853      0.000867      0.010786
     12.19981     -2.03330     -0.00000        -0.004807     -0.013751      0.000851
     10.16651     -0.00000      3.84947         0.003509     -0.000000     -0.000908
      6.09991     -0.00000      3.84947        -0.003595      0.000000     -0.006454
     10.16651      0.00000     -3.84947        -0.003590      0.000000     -0.006500
      6.09991      0.00000     -3.84947         0.003466     -0.000000     -0.000865
     10.16651     -4.06660     -3.84947        -0.000150      0.006943     -0.001215
      6.09991     -4.06660     -3.84947        -0.000174      0.006895     -0.001186
      2.03330     -4.06660     -3.84947        -0.000150     -0.006943     -0.001215
     14.23311     -4.06660     -3.84947        -0.000174     -0.006895     -0.001186
      6.09990     -6.09991     -1.96012        -0.005188      0.008835     -0.007547
     10.16651     -6.09991     -9.65906        -0.002007     -0.000197      0.001397
      6.09990     -6.09991     -9.65906        -0.000181     -0.001659      0.004898
     10.16651     -6.09991     -1.96012         0.004958      0.001224      0.009707
      6.09990     -2.03330     -1.96012        -0.000181      0.001659      0.004898
      2.03330     -2.03330     -1.96012         0.004958     -0.001224      0.009707
     14.23311     -2.03330     -1.96012        -0.005188     -0.008835     -0.007547
     10.16651     -2.03330     -1.96012        -0.002007      0.000197      0.001397
      8.13321     -0.00000      1.88935        -0.001318     -0.000000      0.002291
      4.06660     -0.00000      1.88935        -0.009695     -0.000000     -0.002667
      8.13321      0.00000     -5.80959         0.010461     -0.000000      0.343887
     12.19981     -0.00000      1.88935        -0.006564     -0.000000      0.015216
      8.13321     -4.06660     -5.80959         0.000791      0.001550      0.006165
      4.06660     -4.06660     -5.80959        -0.001326     -0.002910      0.005424
      8.13321     -4.06660      1.88935         0.000791     -0.001550      0.006165
     12.19981     -4.06660     -5.80959        -0.001326      0.002910      0.005424
      0.01452     -0.00000      0.01375        -0.333077      0.000000     -0.710950
     12.19981      0.00000      0.00000         0.074461      0.000000     -0.004799
      8.13321      0.00000      0.00000         0.010457     -0.000000      0.006845
      4.06660      0.00000      0.00000         0.074676      0.000000     -0.005551
      8.13321     -4.06660      0.00000        -0.005762     -0.000317     -0.005291
      4.06660     -4.06660      0.00000         0.005408     -0.023759     -0.003433
      8.13321     -4.06660     -7.69894        -0.005762      0.000317     -0.005291
      4.06660     -4.06660     -7.69894         0.005408      0.023759     -0.003433
      2.03330     -2.03330     -3.84947        -0.012555      0.011195     -0.000162
      6.09991     -2.03330      3.84947         0.012440      0.014165      0.026330
     10.16651     -2.03330     -3.84947         0.012391     -0.013580      0.026946
      6.09991     -2.03330     -3.84947        -0.012677     -0.011268     -0.000600
     10.16651     -6.09991     -3.84947        -0.012555     -0.011195     -0.000162
      6.09991     -6.09991     -3.84947         0.012440     -0.014165      0.026330
      2.03330     -6.09991     -3.84947         0.012391      0.013580      0.026946
      6.09991     -6.09991    -11.54841        -0.012677      0.011268     -0.000600
 -----------------------------------------------------------------------------------
    total drift:                                0.014597     -0.000005     -0.005364
```

## Frequencies at the wave vectors that the supercell holds, in THz

(0.000, 0.000, 0.500): 1.57 1.57 2.64 4.46 4.46 4.53 4.53 5.81 6.96 6.96 7.53 16.49 16.49 18.71 20.90

(0.500, 0.000, −0.250): 1.76 2.35 3.26 4.72 4.97 5.81 5.98 6.14 6.36 7.94 8.93 16.22 16.46 19.12 20.42

(0.250, 0.250, 0.000): 2.18 3.49 4.40 4.41 4.71 5.15 5.71 6.14 6.99 7.93 8.17 15.61 16.49 19.39 20.73

(0.500, 0.500, 0.500): 3.08 3.23 3.33 3.35 4.47 6.57 6.64 6.74 8.06 8.71 9.01 14.58 16.35 19.72 20.38

Further known sources of error: the phonons' missing dipole–dipole term.
